# Tests for magnetic moments: Si3Ge3C10Se2S2N20F20

The nominal charges in Si3Ge3C10Se2S2N20F20 are Si +4, Ge +4, C +4, Se +4, S +4, N -3 and F -1.

Our DFT code, spin-polarised r²SCAN, polymorph F1 (state F1-1), seeded moments: parallel (some lines and columns)
Crystal: 60 atoms, lattice volume = 1010.296 Å³
Starting moments: Σ|m| = 60 μB on 60 of 60 sites
SCF iter   1: F=-53948.975276 eV  dr2=1.19e2  M=1.000 μB ∫|m|=6.185 μB
SCF iter   2: F=-53990.618337 eV  dr2=5.01e1  M=0.000 μB ∫|m|=4.172 μB
SCF iter  15: F=-54010.703920 eV  dr2=1.78e-7  M=0.000 μB ∫|m|=0.046 μB
SCF iter  28: F=-54010.703945 eV  dr2=1.03e-11  M=0.000 μB ∫|m|=0.000 μB
SCF converged after 28 iterations
Magnetization: 0.0000 μB (189.0000 up, 189.0000 down)
Absolute magnetization: 0.0001 μB (∫|ρ↑−ρ↓|, with the PAW one-centre terms)
E sigma→0 (E₀):  -54010.703945 eV

Our DFT code, spin-polarised r²SCAN, polymorph F1 (state F1-1), seeded moments: opposed 1 (some lines and columns)
Crystal: 60 atoms, lattice volume = 1010.296 Å³
Starting moments: Σ|m| = 60 μB on 60 of 60 sites
SCF iter   1: F=-53942.537847 eV  dr2=1.24e2  M=0.005 μB ∫|m|=13.673 μB
SCF iter   2: F=-53989.245946 eV  dr2=4.97e1  M=0.000 μB ∫|m|=10.885 μB
SCF iter  16: F=-54010.702847 eV  dr2=7.97e-7  M=0.000 μB ∫|m|=0.300 μB
SCF iter  31: F=-54010.703945 eV  dr2=1.15e-11  M=0.000 μB ∫|m|=0.000 μB
SCF converged after 31 iterations
Magnetization: 0.0000 μB (189.0000 up, 189.0000 down)
Absolute magnetization: 0.0004 μB (∫|ρ↑−ρ↓|, with the PAW one-centre terms)
E sigma→0 (E₀):  -54010.703945 eV

Our DFT code, spin-polarised r²SCAN, polymorph F1 (state F1-1), seeded moments: opposed 2 (some lines and columns)
Crystal: 60 atoms, lattice volume = 1010.296 Å³
Starting moments: Σ|m| = 60 μB on 60 of 60 sites
SCF iter   1: F=-53943.439241 eV  dr2=1.23e2  M=0.000 μB ∫|m|=11.265 μB
SCF iter   2: F=-53989.559141 eV  dr2=4.98e1  M=0.000 μB ∫|m|=8.623 μB
SCF iter  16: F=-54010.703805 eV  dr2=3.10e-7  M=0.000 μB ∫|m|=0.106 μB
SCF iter  30: F=-54010.703945 eV  dr2=1.12e-11  M=0.000 μB ∫|m|=0.000 μB
SCF converged after 30 iterations
Magnetization: 0.0000 μB (189.0000 up, 189.0000 down)
Absolute magnetization: 0.0003 μB (∫|ρ↑−ρ↓|, with the PAW one-centre terms)
E sigma→0 (E₀):  -54010.703945 eV

Our DFT code, spin-polarised r²SCAN, polymorph S34, seeded moments: parallel (some lines and columns)
Crystal: 60 atoms, lattice volume = 1055.754 Å³
Starting moments: Σ|m| = 60 μB on 60 of 60 sites
SCF iter   1: F=-53944.620884 eV  dr2=1.23e2  M=2.014 μB ∫|m|=6.766 μB
SCF iter   2: F=-53990.154656 eV  dr2=5.00e1  M=0.000 μB ∫|m|=4.317 μB
SCF iter  14: F=-54010.385686 eV  dr2=1.14e-6  M=0.000 μB ∫|m|=0.054 μB
SCF iter  26: F=-54010.385727 eV  dr2=7.03e-11  M=0.000 μB ∫|m|=0.000 μB
SCF converged after 26 iterations
Magnetization: 0.0000 μB (189.0000 up, 189.0000 down)
Absolute magnetization: 0.0002 μB (∫|ρ↑−ρ↓|, with the PAW one-centre terms)
E sigma→0 (E₀):  -54010.385719 eV

Our DFT code, spin-polarised r²SCAN, polymorph S34, seeded moments: opposed 1 (some lines and columns)
Crystal: 60 atoms, lattice volume = 1055.754 Å³
Starting moments: Σ|m| = 60 μB on 60 of 60 sites
SCF iter   1: F=-53954.415300 eV  dr2=1.11e2  M=0.000 μB ∫|m|=13.583 μB
SCF iter   2: F=-53998.875104 eV  dr2=3.16e1  M=0.000 μB ∫|m|=11.098 μB
SCF iter  15: F=-54010.385014 eV  dr2=1.67e-6  M=-0.000 μB ∫|m|=0.221 μB
SCF iter  28: F=-54010.385727 eV  dr2=4.30e-11  M=-0.000 μB ∫|m|=0.000 μB
SCF converged after 28 iterations
Magnetization: -0.0000 μB (189.0000 up, 189.0000 down)
Absolute magnetization: 0.0001 μB (∫|ρ↑−ρ↓|, with the PAW one-centre terms)
E sigma→0 (E₀):  -54010.385719 eV

Our DFT code, spin-polarised r²SCAN, polymorph S34, seeded moments: opposed 2 (some lines and columns)
Crystal: 60 atoms, lattice volume = 1055.754 Å³
Starting moments: Σ|m| = 60 μB on 60 of 60 sites
SCF iter   1: F=-53948.190364 eV  dr2=1.18e2  M=0.894 μB ∫|m|=11.470 μB
SCF iter   2: F=-53999.688883 eV  dr2=3.12e1  M=0.000 μB ∫|m|=8.903 μB
SCF iter  15: F=-54010.382516 eV  dr2=5.67e-6  M=0.000 μB ∫|m|=0.455 μB
SCF iter  28: F=-54010.385727 eV  dr2=4.45e-11  M=0.000 μB ∫|m|=0.000 μB
SCF converged after 28 iterations
Magnetization: 0.0000 μB (189.0000 up, 189.0000 down)
Absolute magnetization: 0.0003 μB (∫|ρ↑−ρ↓|, with the PAW one-centre terms)
E sigma→0 (E₀):  -54010.385719 eV

Our DFT code, spin-polarised r²SCAN, polymorph S10, seeded moments: parallel (some lines and columns)
Crystal: 60 atoms, lattice volume = 1041.221 Å³
Starting moments: Σ|m| = 60 μB on 60 of 60 sites
SCF iter   1: F=-53950.161297 eV  dr2=1.18e2  M=1.000 μB ∫|m|=6.179 μB
SCF iter   2: F=-53990.802909 eV  dr2=4.98e1  M=0.000 μB ∫|m|=4.178 μB
SCF iter  14: F=-54010.604539 eV  dr2=1.46e-6  M=0.000 μB ∫|m|=0.037 μB
SCF iter  26: F=-54010.604567 eV  dr2=4.12e-11  M=0.000 μB ∫|m|=0.000 μB
SCF converged after 26 iterations
Magnetization: 0.0000 μB (189.0000 up, 189.0000 down)
Absolute magnetization: 0.0001 μB (∫|ρ↑−ρ↓|, with the PAW one-centre terms)
E sigma→0 (E₀):  -54010.604567 eV

Our DFT code, spin-polarised r²SCAN, polymorph S10, seeded moments: opposed 1 (some lines and columns)
Crystal: 60 atoms, lattice volume = 1041.221 Å³
Starting moments: Σ|m| = 60 μB on 60 of 60 sites
SCF iter   1: F=-53953.745107 eV  dr2=1.12e2  M=0.000 μB ∫|m|=13.368 μB
SCF iter   2: F=-53998.847923 eV  dr2=3.20e1  M=0.000 μB ∫|m|=10.940 μB
SCF iter  14: F=-54010.603843 eV  dr2=3.86e-6  M=0.000 μB ∫|m|=0.187 μB
SCF iter  27: F=-54010.604567 eV  dr2=3.98e-11  M=0.000 μB ∫|m|=0.000 μB
SCF converged after 27 iterations
Magnetization: 0.0000 μB (189.0000 up, 189.0000 down)
Absolute magnetization: 0.0001 μB (∫|ρ↑−ρ↓|, with the PAW one-centre terms)
E sigma→0 (E₀):  -54010.604567 eV

Our DFT code, spin-polarised r²SCAN, polymorph S10, seeded moments: opposed 2 (some lines and columns)
Crystal: 60 atoms, lattice volume = 1041.221 Å³
Starting moments: Σ|m| = 60 μB on 60 of 60 sites
SCF iter   1: F=-53953.343682 eV  dr2=1.13e2  M=0.000 μB ∫|m|=11.302 μB
SCF iter   2: F=-53999.337144 eV  dr2=3.19e1  M=0.000 μB ∫|m|=8.899 μB
SCF iter  14: F=-54010.604492 eV  dr2=2.76e-6  M=0.000 μB ∫|m|=0.038 μB
SCF iter  27: F=-54010.604567 eV  dr2=1.86e-11  M=0.000 μB ∫|m|=0.000 μB
SCF converged after 27 iterations
Magnetization: 0.0000 μB (189.0000 up, 189.0000 down)
Absolute magnetization: 0.0002 μB (∫|ρ↑−ρ↓|, with the PAW one-centre terms)
E sigma→0 (E₀):  -54010.604567 eV

Our DFT code, spin-polarised r²SCAN, polymorph S13, seeded moments: parallel (some lines and columns)
Crystal: 60 atoms, lattice volume = 1045.178 Å³
Starting moments: Σ|m| = 60 μB on 60 of 60 sites
SCF iter   1: F=-53950.591282 eV  dr2=1.18e2  M=1.000 μB ∫|m|=6.177 μB
SCF iter   2: F=-53990.582585 eV  dr2=5.00e1  M=0.000 μB ∫|m|=4.178 μB
SCF iter  14: F=-54010.590375 eV  dr2=3.27e-7  M=0.000 μB ∫|m|=0.039 μB
SCF iter  26: F=-54010.590407 eV  dr2=1.74e-11  M=0.000 μB ∫|m|=0.000 μB
SCF converged after 26 iterations
Magnetization: 0.0000 μB (189.0000 up, 189.0000 down)
Absolute magnetization: 0.0001 μB (∫|ρ↑−ρ↓|, with the PAW one-centre terms)
E sigma→0 (E₀):  -54010.590407 eV

Our DFT code, spin-polarised r²SCAN, polymorph S13, seeded moments: opposed 1 (some lines and columns)
Crystal: 60 atoms, lattice volume = 1045.178 Å³
Starting moments: Σ|m| = 60 μB on 60 of 60 sites
SCF iter   1: F=-53953.732888 eV  dr2=1.12e2  M=0.000 μB ∫|m|=13.367 μB
SCF iter   2: F=-53998.771258 eV  dr2=3.21e1  M=0.000 μB ∫|m|=10.938 μB
SCF iter  14: F=-54010.589616 eV  dr2=4.42e-6  M=0.000 μB ∫|m|=0.199 μB
SCF iter  27: F=-54010.590407 eV  dr2=1.76e-11  M=0.000 μB ∫|m|=0.000 μB
SCF converged after 27 iterations
Magnetization: 0.0000 μB (189.0000 up, 189.0000 down)
Absolute magnetization: 0.0001 μB (∫|ρ↑−ρ↓|, with the PAW one-centre terms)
E sigma→0 (E₀):  -54010.590407 eV

Our DFT code, spin-polarised r²SCAN, polymorph S13, seeded moments: opposed 2 (some lines and columns)
Crystal: 60 atoms, lattice volume = 1045.178 Å³
Starting moments: Σ|m| = 60 μB on 60 of 60 sites
SCF iter   1: F=-53953.878096 eV  dr2=1.13e2  M=-0.000 μB ∫|m|=11.269 μB
SCF iter   2: F=-53999.117321 eV  dr2=3.22e1  M=0.000 μB ∫|m|=9.012 μB
SCF iter  14: F=-54010.589852 eV  dr2=3.75e-6  M=0.000 μB ∫|m|=0.166 μB
SCF iter  27: F=-54010.590407 eV  dr2=3.96e-11  M=0.000 μB ∫|m|=0.000 μB
SCF converged after 27 iterations
Magnetization: 0.0000 μB (189.0000 up, 189.0000 down)
Absolute magnetization: 0.0001 μB (∫|ρ↑−ρ↓|, with the PAW one-centre terms)
E sigma→0 (E₀):  -54010.590407 eV

Our DFT code, spin-polarised r²SCAN, polymorph S15, seeded moments: parallel (some lines and columns)
Crystal: 60 atoms, lattice volume = 1040.454 Å³
Starting moments: Σ|m| = 60 μB on 60 of 60 sites
SCF iter   1: F=-53950.118045 eV  dr2=1.18e2  M=1.000 μB ∫|m|=6.182 μB
SCF iter   2: F=-53990.691220 eV  dr2=4.98e1  M=0.000 μB ∫|m|=4.181 μB
SCF iter  14: F=-54010.577240 eV  dr2=1.28e-6  M=0.000 μB ∫|m|=0.059 μB
SCF iter  27: F=-54010.577282 eV  dr2=6.08e-11  M=0.000 μB ∫|m|=0.000 μB
SCF converged after 27 iterations
Magnetization: 0.0000 μB (189.0000 up, 189.0000 down)
Absolute magnetization: 0.0002 μB (∫|ρ↑−ρ↓|, with the PAW one-centre terms)
E sigma→0 (E₀):  -54010.577282 eV

Our DFT code, spin-polarised r²SCAN, polymorph S15, seeded moments: opposed 1 (some lines and columns)
Crystal: 60 atoms, lattice volume = 1040.454 Å³
Starting moments: Σ|m| = 60 μB on 60 of 60 sites
SCF iter   1: F=-53953.467940 eV  dr2=1.13e2  M=0.001 μB ∫|m|=13.398 μB
SCF iter   2: F=-53998.839339 eV  dr2=3.20e1  M=0.000 μB ∫|m|=10.968 μB
SCF iter  15: F=-54010.576281 eV  dr2=1.28e-6  M=0.000 μB ∫|m|=0.291 μB
SCF iter  28: F=-54010.577282 eV  dr2=5.14e-11  M=0.000 μB ∫|m|=0.000 μB
SCF converged after 28 iterations
Magnetization: 0.0000 μB (189.0000 up, 189.0000 down)
Absolute magnetization: 0.0001 μB (∫|ρ↑−ρ↓|, with the PAW one-centre terms)
E sigma→0 (E₀):  -54010.577282 eV

Our DFT code, spin-polarised r²SCAN, polymorph S15, seeded moments: opposed 2 (some lines and columns)
Crystal: 60 atoms, lattice volume = 1040.454 Å³
Starting moments: Σ|m| = 60 μB on 60 of 60 sites
SCF iter   1: F=-53953.038382 eV  dr2=1.14e2  M=0.023 μB ∫|m|=11.330 μB
SCF iter   2: F=-53999.334755 eV  dr2=3.19e1  M=0.000 μB ∫|m|=8.916 μB
SCF iter  15: F=-54010.577239 eV  dr2=4.66e-7  M=0.000 μB ∫|m|=0.042 μB
SCF iter  28: F=-54010.577282 eV  dr2=1.95e-11  M=0.000 μB ∫|m|=0.000 μB
SCF converged after 28 iterations
Magnetization: 0.0000 μB (189.0000 up, 189.0000 down)
Absolute magnetization: 0.0002 μB (∫|ρ↑−ρ↓|, with the PAW one-centre terms)
E sigma→0 (E₀):  -54010.577282 eV

Our DFT code, spin-polarised r²SCAN, polymorph S19, seeded moments: parallel (some lines and columns)
Crystal: 60 atoms, lattice volume = 1018.596 Å³
Starting moments: Σ|m| = 60 μB on 60 of 60 sites
SCF iter   1: F=-53950.038420 eV  dr2=1.18e2  M=1.000 μB ∫|m|=6.150 μB
SCF iter   2: F=-53990.538598 eV  dr2=4.96e1  M=0.130 μB ∫|m|=4.309 μB
SCF iter  16: F=-54010.429925 eV  dr2=5.30e-8  M=-0.000 μB ∫|m|=0.111 μB
SCF iter  30: F=-54010.429970 eV  dr2=4.21e-11  M=-0.000 μB ∫|m|=0.000 μB
SCF converged after 30 iterations
Magnetization: -0.0000 μB (189.0000 up, 189.0000 down)
Absolute magnetization: 0.0003 μB (∫|ρ↑−ρ↓|, with the PAW one-centre terms)
E sigma→0 (E₀):  -54010.429970 eV

Our DFT code, spin-polarised r²SCAN, polymorph S19, seeded moments: opposed 1 (some lines and columns)
Crystal: 60 atoms, lattice volume = 1018.596 Å³
Starting moments: Σ|m| = 60 μB on 60 of 60 sites
SCF iter   1: F=-53931.830342 eV  dr2=1.34e2  M=-0.986 μB ∫|m|=13.576 μB
SCF iter   2: F=-53998.424595 eV  dr2=3.25e1  M=0.000 μB ∫|m|=10.631 μB
SCF iter  17: F=-54010.429217 eV  dr2=8.93e-7  M=0.000 μB ∫|m|=0.397 μB
SCF iter  33: F=-54010.429970 eV  dr2=1.33e-10  M=-0.000 μB ∫|m|=0.001 μB
SCF converged after 33 iterations
Magnetization: -0.0000 μB (189.0000 up, 189.0000 down)
Absolute magnetization: 0.0012 μB (∫|ρ↑−ρ↓|, with the PAW one-centre terms)
E sigma→0 (E₀):  -54010.429970 eV

Our DFT code, spin-polarised r²SCAN, polymorph S19, seeded moments: opposed 2 (some lines and columns)
Crystal: 60 atoms, lattice volume = 1018.596 Å³
Starting moments: Σ|m| = 60 μB on 60 of 60 sites
SCF iter   1: F=-53942.672730 eV  dr2=1.23e2  M=-0.279 μB ∫|m|=12.158 μB
SCF iter   2: F=-53989.572735 eV  dr2=4.91e1  M=0.000 μB ∫|m|=9.596 μB
SCF iter  17: F=-54010.429905 eV  dr2=2.84e-7  M=0.000 μB ∫|m|=0.131 μB
SCF iter  33: F=-54010.429970 eV  dr2=7.06e-11  M=-0.000 μB ∫|m|=0.000 μB
SCF converged after 33 iterations
Magnetization: -0.0000 μB (189.0000 up, 189.0000 down)
Absolute magnetization: 0.0001 μB (∫|ρ↑−ρ↓|, with the PAW one-centre terms)
E sigma→0 (E₀):  -54010.429970 eV

Our DFT code, spin-polarised r²SCAN, polymorph S22, seeded moments: parallel (some lines and columns)
Crystal: 60 atoms, lattice volume = 1047.203 Å³
Starting moments: Σ|m| = 60 μB on 60 of 60 sites
SCF iter   1: F=-53952.293442 eV  dr2=1.16e2  M=1.000 μB ∫|m|=6.296 μB
SCF iter   2: F=-53989.840241 eV  dr2=5.07e1  M=0.000 μB ∫|m|=4.260 μB
SCF iter  14: F=-54010.346888 eV  dr2=9.67e-7  M=0.000 μB ∫|m|=0.051 μB
SCF iter  26: F=-54010.346924 eV  dr2=9.73e-11  M=-0.000 μB ∫|m|=0.000 μB
SCF converged after 26 iterations
Magnetization: -0.0000 μB (189.0000 up, 189.0000 down)
Absolute magnetization: 0.0001 μB (∫|ρ↑−ρ↓|, with the PAW one-centre terms)
E sigma→0 (E₀):  -54010.346924 eV

Our DFT code, spin-polarised r²SCAN, polymorph S22, seeded moments: opposed 1 (some lines and columns)
Crystal: 60 atoms, lattice volume = 1047.203 Å³
Starting moments: Σ|m| = 60 μB on 60 of 60 sites
SCF iter   1: F=-53955.162033 eV  dr2=1.11e2  M=0.000 μB ∫|m|=13.623 μB
SCF iter   2: F=-53998.007508 eV  dr2=3.30e1  M=0.000 μB ∫|m|=11.168 μB
SCF iter  15: F=-54010.346013 eV  dr2=1.04e-6  M=-0.000 μB ∫|m|=0.251 μB
SCF iter  28: F=-54010.346924 eV  dr2=3.90e-11  M=-0.000 μB ∫|m|=0.000 μB
SCF converged after 28 iterations
Magnetization: -0.0000 μB (189.0000 up, 189.0000 down)
Absolute magnetization: 0.0001 μB (∫|ρ↑−ρ↓|, with the PAW one-centre terms)
E sigma→0 (E₀):  -54010.346924 eV

Our DFT code, spin-polarised r²SCAN, polymorph S22, seeded moments: opposed 2 (some lines and columns)
Crystal: 60 atoms, lattice volume = 1047.203 Å³
Starting moments: Σ|m| = 60 μB on 60 of 60 sites
SCF iter   1: F=-53949.741352 eV  dr2=1.17e2  M=-0.757 μB ∫|m|=11.650 μB
SCF iter   2: F=-53988.624819 eV  dr2=5.06e1  M=0.000 μB ∫|m|=9.127 μB
SCF iter  15: F=-54010.345976 eV  dr2=1.65e-6  M=0.000 μB ∫|m|=0.252 μB
SCF iter  28: F=-54010.346924 eV  dr2=4.92e-11  M=-0.000 μB ∫|m|=0.000 μB
SCF converged after 28 iterations
Magnetization: -0.0000 μB (189.0000 up, 189.0000 down)
Absolute magnetization: 0.0001 μB (∫|ρ↑−ρ↓|, with the PAW one-centre terms)
E sigma→0 (E₀):  -54010.346924 eV

Our DFT code, spin-polarised r²SCAN, polymorph S30, seeded moments: parallel (some lines and columns)
Crystal: 60 atoms, lattice volume = 1047.486 Å³
Starting moments: Σ|m| = 60 μB on 60 of 60 sites
SCF iter   1: F=-53944.239813 eV  dr2=1.24e2  M=2.046 μB ∫|m|=6.790 μB
SCF iter   2: F=-54000.645644 eV  dr2=3.14e1  M=0.082 μB ∫|m|=4.251 μB
SCF iter  14: F=-54010.383421 eV  dr2=9.63e-7  M=0.000 μB ∫|m|=0.044 μB
SCF iter  27: F=-54010.383451 eV  dr2=2.28e-11  M=0.000 μB ∫|m|=0.000 μB
SCF converged after 27 iterations
Magnetization: 0.0000 μB (189.0000 up, 189.0000 down)
Absolute magnetization: 0.0001 μB (∫|ρ↑−ρ↓|, with the PAW one-centre terms)
E sigma→0 (E₀):  -54010.383437 eV

Our DFT code, spin-polarised r²SCAN, polymorph S30, seeded moments: opposed 1 (some lines and columns)
Crystal: 60 atoms, lattice volume = 1047.486 Å³
Starting moments: Σ|m| = 60 μB on 60 of 60 sites
SCF iter   1: F=-53954.483352 eV  dr2=1.11e2  M=0.000 μB ∫|m|=13.571 μB
SCF iter   2: F=-53998.818264 eV  dr2=3.17e1  M=0.000 μB ∫|m|=11.094 μB
SCF iter  15: F=-54010.382778 eV  dr2=1.79e-6  M=-0.000 μB ∫|m|=0.214 μB
SCF iter  28: F=-54010.383451 eV  dr2=5.50e-11  M=-0.000 μB ∫|m|=0.000 μB
SCF converged after 28 iterations
Magnetization: -0.0000 μB (189.0000 up, 189.0000 down)
Absolute magnetization: 0.0001 μB (∫|ρ↑−ρ↓|, with the PAW one-centre terms)
E sigma→0 (E₀):  -54010.383437 eV

Our DFT code, spin-polarised r²SCAN, polymorph S30, seeded moments: opposed 2 (some lines and columns)
Crystal: 60 atoms, lattice volume = 1047.486 Å³
Starting moments: Σ|m| = 60 μB on 60 of 60 sites
SCF iter   1: F=-53948.723381 eV  dr2=1.18e2  M=1.000 μB ∫|m|=10.998 μB
SCF iter   2: F=-53999.725916 eV  dr2=3.12e1  M=0.000 μB ∫|m|=8.435 μB
SCF iter  15: F=-54010.381866 eV  dr2=3.24e-6  M=0.000 μB ∫|m|=0.323 μB
SCF iter  28: F=-54010.383451 eV  dr2=5.02e-11  M=-0.000 μB ∫|m|=0.000 μB
SCF converged after 28 iterations
Magnetization: -0.0000 μB (189.0000 up, 189.0000 down)
Absolute magnetization: 0.0002 μB (∫|ρ↑−ρ↓|, with the PAW one-centre terms)
E sigma→0 (E₀):  -54010.383437 eV

Our DFT code, spin-polarised r²SCAN, polymorph S31, seeded moments: parallel (some lines and columns)
Crystal: 60 atoms, lattice volume = 1051.582 Å³
Starting moments: Σ|m| = 60 μB on 60 of 60 sites
SCF iter   1: F=-53944.269389 eV  dr2=1.24e2  M=2.050 μB ∫|m|=6.800 μB
SCF iter   2: F=-54000.172541 eV  dr2=3.23e1  M=0.000 μB ∫|m|=4.238 μB
SCF iter  14: F=-54010.407342 eV  dr2=2.99e-6  M=0.000 μB ∫|m|=0.035 μB
SCF iter  26: F=-54010.407375 eV  dr2=8.64e-11  M=0.000 μB ∫|m|=0.000 μB
SCF converged after 26 iterations
Magnetization: 0.0000 μB (189.0000 up, 189.0000 down)
Absolute magnetization: 0.0001 μB (∫|ρ↑−ρ↓|, with the PAW one-centre terms)
E sigma→0 (E₀):  -54010.407375 eV

Our DFT code, spin-polarised r²SCAN, polymorph S31, seeded moments: opposed 1 (some lines and columns)
Crystal: 60 atoms, lattice volume = 1051.582 Å³
Starting moments: Σ|m| = 60 μB on 60 of 60 sites
SCF iter   1: F=-53954.912136 eV  dr2=1.11e2  M=0.000 μB ∫|m|=13.568 μB
SCF iter   2: F=-53998.250905 eV  dr2=3.26e1  M=0.000 μB ∫|m|=11.108 μB
SCF iter  14: F=-54010.406651 eV  dr2=1.42e-5  M=-0.000 μB ∫|m|=0.191 μB
SCF iter  27: F=-54010.407375 eV  dr2=6.11e-11  M=-0.000 μB ∫|m|=0.000 μB
SCF converged after 27 iterations
Magnetization: -0.0000 μB (189.0000 up, 189.0000 down)
Absolute magnetization: 0.0001 μB (∫|ρ↑−ρ↓|, with the PAW one-centre terms)
E sigma→0 (E₀):  -54010.407375 eV

Our DFT code, spin-polarised r²SCAN, polymorph S31, seeded moments: opposed 2 (some lines and columns)
Crystal: 60 atoms, lattice volume = 1051.582 Å³
Starting moments: Σ|m| = 60 μB on 60 of 60 sites
SCF iter   1: F=-53953.205399 eV  dr2=1.13e2  M=0.337 μB ∫|m|=11.176 μB
SCF iter   2: F=-53988.880839 eV  dr2=5.03e1  M=0.000 μB ∫|m|=8.917 μB
SCF iter  15: F=-54010.405512 eV  dr2=4.09e-6  M=0.000 μB ∫|m|=0.283 μB
SCF iter  28: F=-54010.407375 eV  dr2=1.53e-11  M=-0.000 μB ∫|m|=0.000 μB
SCF converged after 28 iterations
Magnetization: -0.0000 μB (189.0000 up, 189.0000 down)
Absolute magnetization: 0.0001 μB (∫|ρ↑−ρ↓|, with the PAW one-centre terms)
E sigma→0 (E₀):  -54010.407375 eV

Our DFT code, spin-polarised r²SCAN, polymorph S4, seeded moments: parallel (some lines and columns)
Crystal: 60 atoms, lattice volume = 1022.080 Å³
Starting moments: Σ|m| = 60 μB on 60 of 60 sites
SCF iter   1: F=-53949.261963 eV  dr2=1.19e2  M=1.000 μB ∫|m|=6.185 μB
SCF iter   2: F=-53990.604278 eV  dr2=5.01e1  M=0.000 μB ∫|m|=4.179 μB
SCF iter  14: F=-54010.663630 eV  dr2=9.74e-7  M=0.000 μB ∫|m|=0.041 μB
SCF iter  26: F=-54010.663663 eV  dr2=5.65e-11  M=0.000 μB ∫|m|=0.000 μB
SCF converged after 26 iterations
Magnetization: 0.0000 μB (189.0000 up, 189.0000 down)
Absolute magnetization: 0.0001 μB (∫|ρ↑−ρ↓|, with the PAW one-centre terms)
E sigma→0 (E₀):  -54010.663663 eV

Our DFT code, spin-polarised r²SCAN, polymorph S4, seeded moments: opposed 1 (some lines and columns)
Crystal: 60 atoms, lattice volume = 1022.080 Å³
Starting moments: Σ|m| = 60 μB on 60 of 60 sites
SCF iter   1: F=-53953.334748 eV  dr2=1.13e2  M=0.001 μB ∫|m|=13.389 μB
SCF iter   2: F=-53998.743771 eV  dr2=3.22e1  M=0.000 μB ∫|m|=10.952 μB
SCF iter  14: F=-54010.662872 eV  dr2=4.23e-6  M=0.000 μB ∫|m|=0.201 μB
SCF iter  27: F=-54010.663663 eV  dr2=4.34e-11  M=0.000 μB ∫|m|=0.000 μB
SCF converged after 27 iterations
Magnetization: 0.0000 μB (189.0000 up, 189.0000 down)
Absolute magnetization: 0.0001 μB (∫|ρ↑−ρ↓|, with the PAW one-centre terms)
E sigma→0 (E₀):  -54010.663663 eV

Our DFT code, spin-polarised r²SCAN, polymorph S4, seeded moments: opposed 2 (some lines and columns)
Crystal: 60 atoms, lattice volume = 1022.080 Å³
Starting moments: Σ|m| = 60 μB on 60 of 60 sites
SCF iter   1: F=-53952.763878 eV  dr2=1.14e2  M=0.001 μB ∫|m|=11.328 μB
SCF iter   2: F=-53999.242374 eV  dr2=3.21e1  M=0.000 μB ∫|m|=8.909 μB
SCF iter  14: F=-54010.663584 eV  dr2=2.45e-6  M=0.000 μB ∫|m|=0.039 μB
SCF iter  27: F=-54010.663663 eV  dr2=2.50e-11  M=0.000 μB ∫|m|=0.000 μB
SCF converged after 27 iterations
Magnetization: 0.0000 μB (189.0000 up, 189.0000 down)
Absolute magnetization: 0.0003 μB (∫|ρ↑−ρ↓|, with the PAW one-centre terms)
E sigma→0 (E₀):  -54010.663663 eV

Our DFT code, spin-polarised r²SCAN, polymorph S7, seeded moments: parallel (some lines and columns)
Crystal: 60 atoms, lattice volume = 1025.578 Å³
Starting moments: Σ|m| = 60 μB on 60 of 60 sites
SCF iter   1: F=-53948.875229 eV  dr2=1.20e2  M=1.001 μB ∫|m|=6.187 μB
SCF iter   2: F=-53990.417798 eV  dr2=5.03e1  M=0.000 μB ∫|m|=4.179 μB
SCF iter  14: F=-54010.647171 eV  dr2=1.02e-6  M=0.000 μB ∫|m|=0.058 μB
SCF iter  27: F=-54010.647213 eV  dr2=7.58e-11  M=0.000 μB ∫|m|=0.000 μB
SCF converged after 27 iterations
Magnetization: 0.0000 μB (189.0000 up, 189.0000 down)
Absolute magnetization: 0.0001 μB (∫|ρ↑−ρ↓|, with the PAW one-centre terms)
E sigma→0 (E₀):  -54010.647213 eV

Our DFT code, spin-polarised r²SCAN, polymorph S7, seeded moments: opposed 1 (some lines and columns)
Crystal: 60 atoms, lattice volume = 1025.578 Å³
Starting moments: Σ|m| = 60 μB on 60 of 60 sites
SCF iter   1: F=-53952.814387 eV  dr2=1.13e2  M=0.014 μB ∫|m|=13.402 μB
SCF iter   2: F=-53998.732934 eV  dr2=3.22e1  M=0.000 μB ∫|m|=10.966 μB
SCF iter  15: F=-54010.646243 eV  dr2=1.24e-6  M=0.000 μB ∫|m|=0.281 μB
SCF iter  29: F=-54010.647213 eV  dr2=1.76e-11  M=0.000 μB ∫|m|=0.000 μB
SCF converged after 29 iterations
Magnetization: 0.0000 μB (189.0000 up, 189.0000 down)
Absolute magnetization: 0.0002 μB (∫|ρ↑−ρ↓|, with the PAW one-centre terms)
E sigma→0 (E₀):  -54010.647213 eV

Our DFT code, spin-polarised r²SCAN, polymorph S7, seeded moments: opposed 2 (some lines and columns)
Crystal: 60 atoms, lattice volume = 1025.578 Å³
Starting moments: Σ|m| = 60 μB on 60 of 60 sites
SCF iter   1: F=-53942.918862 eV  dr2=1.24e2  M=1.000 μB ∫|m|=11.867 μB
SCF iter   2: F=-53989.401464 eV  dr2=4.99e1  M=0.000 μB ∫|m|=9.195 μB
SCF iter  15: F=-54010.644755 eV  dr2=6.12e-6  M=0.000 μB ∫|m|=0.416 μB
SCF iter  29: F=-54010.647213 eV  dr2=7.66e-11  M=0.000 μB ∫|m|=0.000 μB
SCF converged after 29 iterations
Magnetization: 0.0000 μB (189.0000 up, 189.0000 down)
Absolute magnetization: 0.0002 μB (∫|ρ↑−ρ↓|, with the PAW one-centre terms)
E sigma→0 (E₀):  -54010.647213 eV
